# Searches of neighbouring compositions: BaSr2Br3Cl3

DFT here is VASP in r²SCAN+rVV10. “The potential” is a learned interatomic potential.

Ba2BrCl3, as DFT relaxed it:
P21/m; a 7.994, b 4.747, c 9.454, α 90.0, β 90.2, γ 90.0
Ba 2e 0.763 0.250 0.375
Ba 2e 0.250 0.250 0.118
Br 2e 0.468 0.750 0.326
Cl 2e 0.029 0.250 0.830
Cl 2e 0.857 0.750 0.568
Cl 2e 0.644 0.250 0.067
Ba has 9 Br/Cl at 3.06–3.54 Å.

The relaxation of Ba2BrCl3 on the coarser k-mesh, printed by the script:
step   energy/eV  volume/Å³  force/(eV/Å)  pressure/GPa  cycles
   1  -204.95227    353.629        0.0238         0.625       9
   2  -204.95939    360.748        0.0237        -0.105      10
   3  -204.96179    358.783         0.003         0.041      10

VASP's OSZICAR for Ba2BrCl3, on the final 5×3×3 k-mesh:
       N       E                     dE             d eps       ncg     rms          rms(c)
DAV:   1    -0.204960285084E+03   -0.20496E+03   -0.28121E+00  2248   0.870E+00    0.185E+00
DAV:   2    -0.204970222496E+03   -0.99374E-02   -0.18577E-01  3344   0.269E+00    0.141E+00
DAV:   3    -0.204963202447E+03    0.70200E-02   -0.60834E-02  2992   0.894E-01    0.249E-01
DAV:   4    -0.204962762183E+03    0.44026E-03   -0.89957E-03  2744   0.481E-01    0.157E-01
DAV:   5    -0.204962664823E+03    0.97360E-04   -0.21877E-03  3160   0.185E-01    0.482E-02
DAV:   6    -0.204962692726E+03   -0.27903E-04   -0.18268E-04  2848   0.501E-02    0.451E-02
DAV:   7    -0.204962708179E+03   -0.15453E-04   -0.13933E-05  2224   0.237E-02    0.318E-02
DAV:   8    -0.204962698778E+03    0.94017E-05   -0.21509E-05  2748   0.226E-02    0.699E-03
DAV:   9    -0.204962699612E+03   -0.83493E-06   -0.44733E-06  1568   0.106E-02
   1 F= -.20496270E+03 E0= -.20496270E+03  d E =-.179220E-25

Ba3SrBr4Cl4, as DFT relaxed it:
Cmc21; a 9.526, b 18.762, c 8.047, α 90.0, β 90.0, γ 90.0
Ba 8b 0.251 0.935 0.764
Ba 4a 0.500 0.687 0.734
Sr 4a 0.500 0.816 0.239
Br 4a 0.500 0.536 0.970
Br 8b 0.758 0.710 0.024
Br 4a 0.000 0.541 0.969
Cl 4a 0.500 0.664 0.346
Cl 8b 0.757 0.594 0.647
Cl 4a 0.500 0.840 0.871
Ba has 9 Br/Cl at 3.08–3.50 Å; Sr has 9 Br/Cl at 2.96–3.60 Å.

The relaxation of Ba3SrBr4Cl4 on the coarser k-mesh, printed by the script:
step   energy/eV  volume/Å³  force/(eV/Å)  pressure/GPa  cycles
   1  -420.57264    708.413        0.0247         0.638       8
   2  -420.58957    722.675        0.0236        -0.106      13
   3  -420.59352    719.143        0.0037         0.052      14

VASP's OSZICAR for Ba3SrBr4Cl4, on the final 3×3×3 k-mesh:
       N       E                     dE             d eps       ncg     rms          rms(c)
DAV:   1    -0.420581743368E+03   -0.42058E+03   -0.53486E+00  2250   0.843E+00    0.132E+01
DAV:   2    -0.420604934810E+03   -0.23191E-01   -0.32771E-01  3600   0.259E+00    0.846E+00
DAV:   3    -0.420598630858E+03    0.63040E-02   -0.11565E-01  3090   0.987E-01    0.323E+00
DAV:   4    -0.420595603830E+03    0.30270E-02   -0.29766E-02  3105   0.635E-01    0.105E+00
DAV:   5    -0.420596096255E+03   -0.49243E-03   -0.23502E-03  3105   0.156E-01    0.221E-01
DAV:   6    -0.420596080848E+03    0.15407E-04   -0.57816E-04  3315   0.667E-02    0.278E-01
DAV:   7    -0.420596096310E+03   -0.15462E-04   -0.96619E-05  2925   0.358E-02    0.160E-02
DAV:   8    -0.420596095239E+03    0.10704E-05   -0.97936E-06  2145   0.112E-02
   1 F= -.42059610E+03 E0= -.42059610E+03  d E =-.124547E-34

Sr2BrCl3, as DFT relaxed it:
P21/m; a 7.696, b 4.517, c 9.035, α 90.0, β 90.6, γ 90.0
Sr 2e 0.749 0.250 0.383
Sr 2e 0.764 0.750 0.876
Br 2e 0.529 0.750 0.171
Cl 2e 0.858 0.250 0.070
Cl 2e 0.646 0.750 0.568
Cl 2e 0.976 0.250 0.666
Sr has 9 Br/Cl at 2.92–3.40 Å.

The relaxation of Sr2BrCl3 on the coarser k-mesh, printed by the script:
step   energy/eV  volume/Å³  force/(eV/Å)  pressure/GPa  cycles
   1  -172.45354    310.562         0.024         0.581       8
   2   -172.4554    316.813        0.0245        -0.228      10
   3  -172.46016    314.064        0.0046         0.057      14

VASP's OSZICAR for Sr2BrCl3, on the final 5×3×3 k-mesh:
       N       E                     dE             d eps       ncg     rms          rms(c)
DAV:   1    -0.172475441058E+03   -0.17248E+03   -0.24372E+00  2120   0.790E+00    0.191E+01
DAV:   2    -0.172465219846E+03    0.10221E-01   -0.70728E-02  2576   0.121E+00    0.995E+00
DAV:   3    -0.172461698064E+03    0.35218E-02   -0.50988E-02  2476   0.904E-01    0.513E-01
DAV:   4    -0.172461412123E+03    0.28594E-03   -0.65251E-03  2512   0.327E-01    0.842E-01
DAV:   5    -0.172461479329E+03   -0.67205E-04   -0.35084E-04  2776   0.820E-02    0.712E-02
DAV:   6    -0.172461479351E+03   -0.22259E-07   -0.51246E-05  2496   0.319E-02    0.683E-02
DAV:   7    -0.172461481535E+03   -0.21838E-05   -0.91294E-06  2032   0.139E-02
   1 F= -.17246148E+03 E0= -.17246148E+03  d E =-.138341E-13

Ba2SrBr3Cl3, as DFT relaxed it:
P-62m; a 8.116, b 8.116, c 4.626, α 90.0, β 90.0, γ 120.0
Ba 2d 0.667 0.333 0.500
Sr 1a 0.000 0.000 0.000
Br 3f 0.406 0.406 0.000
Cl 3g 0.753 0.753 0.500
Ba has 9 Br/Cl at 3.12–3.38 Å; Sr has 9 Br/Cl at 3.06–3.29 Å.

The relaxation of Ba2SrBr3Cl3 on the coarser k-mesh, printed by the script:
step   energy/eV  volume/Å³  force/(eV/Å)  pressure/GPa  cycles
   1  -155.64868    259.743        0.0286         0.672       8
   2  -155.65601    264.972        0.0312        -0.121      15
   3  -155.65692    263.846        0.0005         0.037      12

VASP's OSZICAR for Ba2SrBr3Cl3, on the final 5×4×4 k-mesh:
       N       E                     dE             d eps       ncg     rms          rms(c)
DAV:   1    -0.155653925921E+03   -0.15565E+03   -0.19824E+00  1312   0.832E+00    0.857E+00
DAV:   2    -0.155660854187E+03   -0.69283E-02   -0.12427E-01  2088   0.269E+00    0.530E+00
DAV:   3    -0.155658016280E+03    0.28379E-02   -0.47737E-02  1760   0.970E-01    0.171E+00
DAV:   4    -0.155656857779E+03    0.11585E-02   -0.11626E-02  1840   0.636E-01    0.648E-01
DAV:   5    -0.155657044444E+03   -0.18666E-03   -0.78996E-04  1796   0.151E-01    0.795E-02
DAV:   6    -0.155657033584E+03    0.10860E-04   -0.14428E-04  1984   0.559E-02    0.150E-01
DAV:   7    -0.155657040042E+03   -0.64576E-05   -0.24593E-05  1556   0.272E-02    0.183E-02
DAV:   8    -0.155657039954E+03    0.88060E-07   -0.11515E-06  1064   0.834E-03
   1 F= -.15565704E+03 E0= -.15565704E+03  d E =-.121512E-19

BaCl2, as DFT relaxed it:
Fm-3m; a 7.288, b 7.288, c 7.288, α 90.0, β 90.0, γ 90.0
Ba 4a 0.000 0.000 0.000
Cl 8c 0.250 0.250 0.750
Ba has 8 Cl at 3.16 Å.

The relaxation of BaCl2 on the coarser k-mesh, printed by the script:
step  energy/eV  volume/Å³  force/(eV/Å)  pressure/GPa  cycles
   1  -47.81908     98.719             0        -0.555       9
   2  -47.82247     96.758             0         0.109       9

VASP's OSZICAR for BaCl2, on the final 6×6×6 k-mesh:
       N       E                     dE             d eps       ncg     rms          rms(c)
DAV:   1    -0.478250515262E+02   -0.47825E+02   -0.67438E-01  1152   0.462E+00    0.105E+00
DAV:   2    -0.478232395391E+02    0.18120E-02   -0.18151E-02  1680   0.826E-01    0.726E-01
DAV:   3    -0.478224560582E+02    0.78348E-03   -0.62221E-03  1632   0.367E-01    0.147E-01
DAV:   4    -0.478224384595E+02    0.17599E-04   -0.62239E-04  1360   0.116E-01    0.835E-02
DAV:   5    -0.478224722923E+02   -0.33833E-04   -0.83353E-05  1424   0.427E-02    0.217E-02
DAV:   6    -0.478224732679E+02   -0.97561E-06   -0.15471E-05  1552   0.149E-02    0.116E-02
DAV:   7    -0.478224761277E+02   -0.28597E-05   -0.22950E-06  1408   0.883E-03    0.473E-03
DAV:   8    -0.478224756547E+02    0.47300E-06   -0.18497E-07  1088   0.241E-03
   1 F= -.47822476E+02 E0= -.47822476E+02  d E =-.112808E-16

SrCl2, as DFT relaxed it:
Fm-3m; a 6.952, b 6.952, c 6.952, α 90.0, β 90.0, γ 90.0
Sr 4a 0.000 0.000 0.000
Cl 8c 0.250 0.250 0.750
Sr has 8 Cl at 3.01 Å.

The relaxation of SrCl2 on the coarser k-mesh, printed by the script:
step  energy/eV  volume/Å³  force/(eV/Å)  pressure/GPa  cycles
   1  -39.74588     85.289             0        -0.532       8
   2  -39.74805     83.595             0          0.25      11
   3  -39.74831     83.998             0         0.042      10

VASP's OSZICAR for SrCl2, on the final 6×6×6 k-mesh:
       N       E                     dE             d eps       ncg     rms          rms(c)
DAV:   1    -0.397494506056E+02   -0.39749E+02   -0.57313E-01  1072   0.428E+00    0.785E+00
DAV:   2    -0.397487484388E+02    0.70217E-03   -0.10613E-02  1488   0.588E-01    0.437E+00
DAV:   3    -0.397483938182E+02    0.35462E-03   -0.47179E-03  1120   0.413E-01    0.383E-01
DAV:   4    -0.397483275602E+02    0.66258E-04   -0.53190E-04  1216   0.125E-01    0.362E-01
DAV:   5    -0.397483342155E+02   -0.66554E-05   -0.30353E-05  1360   0.344E-02    0.506E-02
DAV:   6    -0.397483377050E+02   -0.34895E-05   -0.40301E-06  1312   0.124E-02    0.381E-02
DAV:   7    -0.397483393153E+02   -0.16102E-05   -0.98214E-07  1120   0.599E-03    0.141E-03
DAV:   8    -0.397483389235E+02    0.39178E-06   -0.40353E-08   736   0.108E-03
   1 F= -.39748339E+02 E0= -.39748339E+02  d E =-.380526E-18

Sr5Br8Cl2, as DFT relaxed it:
P4/n (origin choice 1); a 11.458, b 11.458, c 6.933, α 90.0, β 90.0, γ 90.0
Sr 2c 0.500 0.000 0.133
Sr 8g 0.847 0.855 0.750
Br 8g 0.710 0.089 0.886
Br 8g 0.213 0.410 0.629
Cl 2b 0.000 0.000 0.500
Cl 2a 0.000 0.000 0.000
Sr has 8 Br/Cl at 2.97–3.34 Å.

The relaxation of Sr5Br8Cl2 on the coarser k-mesh, printed by the script:
step   energy/eV  volume/Å³  force/(eV/Å)  pressure/GPa  cycles
   1   -503.5567    931.955        0.0327        -0.598       8
   2  -503.60143    913.431        0.0326        -0.018      12
   3  -503.60655    910.227        0.0034        -0.007      23

VASP's OSZICAR for Sr5Br8Cl2, on the final 4×2×2 k-mesh:
       N       E                     dE             d eps       ncg     rms          rms(c)
DAV:   1    -0.503702940812E+03   -0.50370E+03   -0.63493E+00  3225   0.767E+00    0.270E+01
DAV:   2    -0.503668338370E+03    0.34602E-01   -0.18673E-01  3750   0.121E+00    0.133E+01
DAV:   3    -0.503657246341E+03    0.11092E-01   -0.12390E-01  3615   0.779E-01    0.105E+00
DAV:   4    -0.503657383439E+03   -0.13710E-03   -0.11922E-02  3675   0.272E-01    0.949E-01
DAV:   5    -0.503657510481E+03   -0.12704E-03   -0.47170E-04  4140   0.618E-02    0.497E-02
DAV:   6    -0.503657496178E+03    0.14303E-04   -0.11343E-04  3630   0.248E-02    0.633E-02
DAV:   7    -0.503657501044E+03   -0.48664E-05   -0.17839E-05  2925   0.103E-02
   1 F= -.50365750E+03 E0= -.50365750E+03  d E =-.804355E-28

Ba3Br4Cl2, as DFT relaxed it:
P1; a 8.174, b 10.782, c 13.680, α 71.7, β 89.9, γ 89.8
Ba 0.764 0.993 0.622
Ba 0.753 0.659 0.954
Ba 0.764 0.327 0.288
Ba 0.254 0.168 0.709
Ba 0.253 0.842 0.047
Ba 0.255 0.501 0.376
Ba 0.240 0.670 0.704
Ba 0.240 0.330 0.046
Ba 0.239 0.003 0.377
Ba 0.740 0.503 0.627
Ba 0.740 0.171 0.959
Ba 0.739 0.836 0.294
Br 0.532 0.802 0.525
Br 0.530 0.467 0.858
Br 0.531 0.133 0.193
Br 0.030 0.700 0.475
Br 0.030 0.367 0.808
Br 0.028 0.036 0.143
Br 0.471 0.864 0.802
Br 0.471 0.525 0.142
Br 0.470 0.195 0.472
Br 0.972 0.972 0.860
Br 0.972 0.636 0.195
Br 0.973 0.301 0.525
Br 0.644 0.871 0.061
Br 0.645 0.537 0.395
Br 0.645 0.205 0.726
Br 0.146 0.630 0.939
Cl 0.144 0.294 0.272
Cl 0.144 0.961 0.605
Cl 0.356 0.130 0.939
Cl 0.354 0.796 0.275
Cl 0.355 0.461 0.605
Cl 0.858 0.372 0.061
Cl 0.860 0.039 0.395
Cl 0.859 0.706 0.727
Ba has 9 Br/Cl at 3.08–3.73 Å.

The relaxation of Ba3Br4Cl2 on the coarser k-mesh, printed by the script:
step   energy/eV  volume/Å³  force/(eV/Å)  pressure/GPa  cycles
   1  -681.42845   1170.749        0.0396        -0.693      10
   2  -681.48629   1147.487        0.0384        -0.054      10
   3  -681.49231   1144.889        0.0071         0.034      12

VASP's OSZICAR for Ba3Br4Cl2, on the final 3×3×2 k-mesh:
       N       E                     dE             d eps       ncg     rms          rms(c)
DAV:   1    -0.681540709657E+03   -0.68154E+03   -0.87405E+00  3990   0.868E+00    0.279E+00
DAV:   2    -0.681565699325E+03   -0.24990E-01   -0.59338E-01  6630   0.306E+00    0.188E+00
DAV:   3    -0.681529095905E+03    0.36603E-01   -0.21931E-01  5610   0.915E-01    0.457E-01
DAV:   4    -0.681531565673E+03   -0.24698E-02   -0.32093E-02  5415   0.456E-01    0.304E-01
DAV:   5    -0.681530482330E+03    0.10833E-02   -0.52057E-03  6015   0.176E-01    0.102E-01
DAV:   6    -0.681530649937E+03   -0.16761E-03   -0.60196E-04  5175   0.575E-02    0.405E-02
DAV:   7    -0.681530709300E+03   -0.59363E-04   -0.23956E-04  5955   0.350E-02    0.395E-02
DAV:   8    -0.681530678465E+03    0.30835E-04   -0.93283E-05  5085   0.219E-02    0.104E-02
DAV:   9    -0.681530676157E+03    0.23079E-05   -0.19380E-05  3210   0.119E-02
   1 F= -.68153068E+03 E0= -.68153068E+03  d E =-.571125E-13

The lowest states of the two searches for SrBrCl, in the potential:
group  atoms  Å³/atom  meV/atom
Pnma      12    26.72       0.0
Pnma      12    26.73       0.0
P-62m      9    26.58       9.9
Cm        24    26.86      11.9
Pm        24    26.86      12.1
Pm        24    26.85      12.2
Pm        24    26.85      12.4
Pm        24    26.85      12.4
P1        24    26.87      12.4
Pm        24    26.85      12.4
Pm        24    26.86      12.4
Pm        24    26.86      12.5

The lowest of them:
Pnma; a 7.802, b 4.543, c 9.048, α 90.0, β 90.0, γ 90.0
Sr 4c 0.733 0.250 0.623
Br 4c 0.973 0.250 0.331
Cl 4c 0.644 0.750 0.433
Sr has 9 Br/Cl at 2.94–3.36 Å.

The lowest states of the two searches for BaBrCl, in the potential:
group  atoms  Å³/atom  meV/atom
Pnma      12    30.38       0.0
Pnma      12    30.38       0.0
Cm        24    30.49      11.4
Pm        24    30.50      11.5
Pm        24    30.50      11.5
Cm        24    30.50      11.7
Pm        24    30.51      11.7
Pm        24    30.50      11.7
Pm        24    30.49      11.8
Cm        24    30.50      11.9
Pm        24    30.49      11.9
Pm        24    30.49      11.9

The lowest of them:
Pnma; a 8.096, b 4.772, c 9.437, α 90.0, β 90.0, γ 90.0
Ba 4c 0.764 0.250 0.122
Br 4c 0.530 0.250 0.828
Cl 4c 0.357 0.750 0.567
Ba has 9 Br/Cl at 3.08–3.50 Å.

The lowest states of the two searches for Ba2SrBr3Cl3, in the potential:
group  atoms  Å³/atom  meV/atom
P-62m      9    28.86       0.0
P-62m      9    28.85       0.0
P1        27    28.92       2.0
P1        27    28.92       2.2
P1        27    28.92       2.4
P1        27    28.92       2.4
P3        18    28.94       2.6
Pm        18    29.16       3.5
Pm        18    29.17       4.0
P-6        9    29.07       6.4
Pm        27    28.93       6.4
Pm        27    28.93       6.5

The lowest of them:
P-62m; a 8.071, b 8.071, c 4.604, α 90.0, β 90.0, γ 120.0
Ba 2d 0.333 0.667 0.500
Sr 1a 0.000 0.000 0.000
Br 3f 0.000 0.406 0.000
Cl 3g 0.000 0.753 0.500
Ba has 9 Br/Cl at 3.10–3.36 Å; Sr has 9 Br/Cl at 3.04–3.28 Å.

The lowest states of the two searches for Ba3SrBr4Cl4, in the potential:
group  atoms  Å³/atom  meV/atom
Cmc21     24    29.52       0.0
P21/m     24    29.49       0.0
Pmc21     24    29.47       0.1
Pmc21     24    29.47       0.1
P-1       24    29.49       0.3
Pmn21     24    29.53       0.3
Pmn21     24    29.53       0.3
P-1       24    29.49       0.4
Pmc21     24    29.49       0.4
Cmc21     24    29.48       0.4
P-1       24    29.49       0.6
Pm        12    29.49       0.7

The lowest of them:
Cmc21; a 9.480, b 18.669, c 8.005, α 90.0, β 90.0, γ 90.0
Ba 8b 0.251 0.935 0.264
Ba 4a 0.500 0.687 0.234
Sr 4a 0.500 0.817 0.740
Br 4a 0.500 0.536 0.470
Br 8b 0.758 0.710 0.524
Br 4a 0.000 0.541 0.469
Cl 4a 0.500 0.664 0.845
Cl 8b 0.756 0.593 0.147
Cl 4a 0.500 0.840 0.371
Ba has 9 Br/Cl at 3.06–3.49 Å; Sr has 9 Br/Cl at 2.95–3.60 Å.

The lowest states of the two searches for Sr2BrCl3, in the potential:
group  atoms  Å³/atom  meV/atom
P21/m     12    25.88       0.0
P21/m     12    25.88       0.0
P21/m     24    25.89       0.1
P21/m     24    25.88       0.1
Pm        24    25.88       0.5
Pm        24    25.89       0.6
Pm        24    25.88       0.7
Pm        24    25.89       0.9
Pm        24    25.89       0.9
Cc        24    25.93       1.0
Pm        24    25.89       1.0
Pm        24    25.89       1.0

The lowest of them:
P21/m; a 7.661, b 4.510, c 8.989, α 90.0, β 90.7, γ 90.0
Sr 2e 0.749 0.750 0.384
Sr 2e 0.763 0.250 0.877
Br 2e 0.529 0.250 0.171
Cl 2e 0.858 0.750 0.070
Cl 2e 0.646 0.250 0.569
Cl 2e 0.977 0.750 0.666
Sr has 9 Br/Cl at 2.91–3.40 Å.

The lowest states of the two searches for Ba2BrCl3, in the potential:
group  atoms  Å³/atom  meV/atom
P21/m     12    29.47       0.0
P21/m     12    29.47       0.0
P21/m     24    29.47       0.3
Pm        24    29.48       0.6
Pm        24    29.48       0.8
P21/c     24    29.48       0.8
P21/m     24    29.48       0.8
Pm        24    29.48       0.9
Pm        24    29.48       0.9
Pm        24    29.49       1.0
Pm        24    29.48       1.0
Pm        24    29.48       1.0

The lowest of them:
P21/m; a 7.960, b 4.723, c 9.408, α 90.0, β 90.2, γ 90.0
Ba 2e 0.762 0.750 0.376
Ba 2e 0.250 0.750 0.118
Br 2e 0.468 0.250 0.327
Cl 2e 0.029 0.750 0.831
Cl 2e 0.857 0.250 0.568
Cl 2e 0.644 0.750 0.067
Ba has 9 Br/Cl at 3.04–3.52 Å.

The lowest states of the two searches for BaSrBr3Cl, in the potential:
group  atoms  Å³/atom  meV/atom
P1        24    30.08       0.0
P21/m     12    29.99       0.0
P1        24    30.08       0.4
Pm        24    30.02       0.5
P1        24    30.06       0.6
P1        24    30.06       0.6
P1        24    29.99       0.6
Pm        24    30.03       1.1
P1        24    30.03       1.2
P1        24    30.04       1.3
Pm        24    29.94       1.6
P1        24    29.94       2.1

The lowest of them:
P1; a 7.959, b 9.463, c 9.585, α 89.9, β 89.7, γ 89.7
Ba 0.744 0.627 0.120
Ba 0.253 0.372 0.376
Ba 0.763 0.126 0.880
Ba 0.241 0.886 0.625
Sr 0.752 0.102 0.363
Sr 0.243 0.899 0.124
Sr 0.761 0.599 0.634
Sr 0.262 0.377 0.875
Br 0.022 0.667 0.387
Br 0.977 0.328 0.111
Br 0.469 0.175 0.130
Br 0.516 0.840 0.355
Br 0.663 0.419 0.378
Br 0.340 0.576 0.120
Br 0.025 0.668 0.864
Br 0.984 0.325 0.643
Br 0.470 0.173 0.621
Br 0.523 0.840 0.892
Br 0.374 0.571 0.629
Br 0.834 0.923 0.620
Cl 0.871 0.934 0.126
Cl 0.126 0.067 0.371
Cl 0.636 0.433 0.876
Cl 0.153 0.072 0.880
Ba has 9 Br/Cl at 3.07–3.55 Å; Sr has 7 or 9 Br/Cl at 2.93–3.51 Å.

The lowest states of the two searches for BaSrBrCl3, in the potential:
group  atoms  Å³/atom  meV/atom
P21/c     24    28.66       0.0
P21/c     24    28.68       0.9
P1        24    27.74       3.3
P1        24    27.74       3.3
Cm        24    27.76       3.8
P1        24    27.78       4.0
P1        24    27.73       4.0
Pm        24    27.68       4.6
Pm        12    27.73       5.0
Pm        24    27.85       5.0
Pm        24    27.69       5.1
P1        24    27.70       5.1

The lowest of them:
P21/c; a 8.020, b 8.005, c 12.883, α 90.0, β 123.7, γ 90.0
Ba 4e 0.364 0.577 0.640
Sr 4e 0.025 0.490 0.828
Br 4e 0.350 0.713 0.384
Cl 4e 0.940 0.862 0.088
Cl 4e 0.241 0.290 0.749
Cl 4e 0.735 0.453 0.904
Ba has 9 Br/Cl at 3.09–3.63 Å; Sr has 8 Br/Cl at 2.90–3.30 Å.

The lowest states of the two searches for BaSr3Br3Cl5, in the potential:
group  atoms  Å³/atom  meV/atom
Pm        24    27.27       0.0
Pm        12    27.21       0.2
Pm        24    27.25       0.3
Pm        24    27.22       0.4
Pm        24    27.26       0.6
Pm        24    27.22       0.7
Pm        24    27.21       0.8
P1        24    27.22       0.9
Pm        24    27.24       1.0
Pm        24    27.26       1.8
Pm        24    27.23       1.9
Pm        24    27.23       2.2

The lowest of them:
Pm; a 9.122, b 4.598, c 15.604, α 90.0, β 90.5, γ 90.0
Ba 1b 0.877 0.500 0.127
Ba 1b 0.629 0.500 0.386
Sr 1a 0.132 0.000 0.369
Sr 1b 0.611 0.500 0.869
Sr 1b 0.889 0.500 0.633
Sr 1a 0.389 0.000 0.629
Sr 1a 0.116 0.000 0.865
Sr 1a 0.380 0.000 0.111
Br 1a 0.840 0.000 0.490
Br 1a 0.823 0.000 0.976
Br 1a 0.671 0.000 0.231
Br 1b 0.170 0.500 0.006
Br 1b 0.175 0.500 0.517
Br 1b 0.337 0.500 0.261
Cl 1a 0.665 0.000 0.741
Cl 1b 0.334 0.500 0.758
Cl 1b 0.577 0.500 0.583
Cl 1a 0.425 0.000 0.919
Cl 1a 0.081 0.000 0.177
Cl 1b 0.929 0.500 0.818
Cl 1b 0.557 0.500 0.062
Cl 1a 0.074 0.000 0.680
Cl 1a 0.431 0.000 0.437
Cl 1b 0.948 0.500 0.324
Ba has 9 Br/Cl at 3.04–3.40 Å; Sr has 7 or 9 Br/Cl at 2.91–3.48 Å.

The lowest states of the two searches for BaSr3Br5Cl3, in the potential:
group  atoms  Å³/atom  meV/atom
P-1       24    28.38       0.0
P21       24    28.37       0.6
P21       24    28.37       0.6
P1        24    28.37       0.9
P1        24    28.39       0.9
P1        24    28.39       0.9
P1        24    28.37       1.2
P-1       24    28.36       1.2
P-1       24    28.36       1.2
Pm        12    28.33       1.3
P1        24    28.39       1.5
P1        24    28.39       1.5

The lowest of them:
P-1; a 9.171, b 9.173, c 9.251, α 89.2, β 89.1, γ 61.1
Ba 2i 0.499 0.259 0.373
Sr 2i 0.254 0.006 0.103
Sr 2i 0.240 0.491 0.874
Sr 2i 0.989 0.252 0.626
Br 2i 0.194 0.958 0.420
Br 2i 0.143 0.887 0.834
Br 2i 0.364 0.611 0.164
Br 2i 0.372 0.149 0.675
Br 2i 0.100 0.374 0.328
Cl 2i 0.045 0.306 0.935
Cl 2i 0.437 0.197 0.059
Cl 2i 0.296 0.560 0.570
Ba has 9 Br/Cl at 3.07–3.44 Å; Sr has 8 or 9 Br/Cl at 2.92–3.64 Å.
